# Molecular dynamics: survival, melting and thermal motion: Y2Ti3Pb3H30, polymorph S4

The nominal charges in Y2Ti3Pb3H30 are Y +3, Ti +4, Pb +4 and H -1.

Heating polymorph S4 at 20 K/ps and zero pressure in the learned potential (456 atoms, classical nuclei, and no surface, so a crystal superheats); ± is the standard error over runs, or half the step between readings if larger; sliding layers or chains would also count as lost order and as flow
run   mean order stays under 0.25 (K)  all atoms flow (K)  run ended (K)
1     516                              none                1270, twice its volume
2     596                              none                1389, twice its volume
3     516                              none                1350, twice its volume
mean  543 ± 26                         none

A slab of the crystal beside its melt
no result: The heating gave no melt.

Fixed temperatures, 25 ps each; ± is from five blocks, taken 1.5 times for their correlation; the enthalpy is from the crystal at rest; order is 1 at rest, and falls to 0 in a liquid but also where whole layers slide or groups turn; moves are over the last 20 ps, after settling; relaxed is the last frame at 0 K against the start
T set (K)  found (K)  enthalpy (meV/atom)  V (Å³/atom)     mean order  elements' order  atoms beyond 2 Å, 6 Å (%)  relaxed (meV/atom)
300        298        69.6 ± 0.7           13.619 ± 0.323  0.33        0.26 to 0.91     47, 46                     0.6
475        480        99.9 ± 1.0           14.479 ± 0.408  0.27        0.09 to 0.86     48, 46                     -9.6
650        643        135.0 ± 2.0          14.952 ± 0.320  0.26        0.01 to 0.84     59, 48                     -10.2
825        820        178.9 ± 1.6          15.811 ± 0.723  0.20        0.04 to 0.77     72, 51                     -7.5
1000       994        224.9 ± 2.2          16.697 ± 0.339  0.02        -0.02 to 0.08    83, 53                     -2.3

The runs that lost their order. Lost order needn't be melting: an element whose atoms stay, or that keeps a reflection well above chance (2/√atoms), is still ordered, as when groups turn or layers or chains slide. Its size is the Bragg amplitude per atom, at most 1, over three frames from the last fifth of the run, and only reflections over chance or 0.5 at rest are searched. Indices refer to the smallest cell (a, b, c = 3.26, 3.34, 41.06 Å; α, β, γ = 88°, 88°, 90°), whose axes needn't be the conventional cell's
T (K)  element  atoms  beyond 2 Å  beyond 6 Å  its strongest reflection  at rest  at the end  chance can give
1000   H        360    338         238         0 0 2                     0.21     0.25        0.11
1000   Ti       36     3           0           0 0 1                     0.97     0.98        0.33
1000   Y        24     5           0           0 0 1                     0.97     0.98        0.41
1000   Pb       36     32          4           0 0 1                     0.95     0.96        0.33

Straight lines through the runs set at 300 and 475 K, against the temperatures found; within that range the frame from 475 K relaxes to 10.2 meV per atom below that from 300 K
volume expansion (10⁻⁶/K)  337 ± 202
heat capacity (k/atom)     1.94 ± 0.07

In polymorph S4 the volume had not settled at fixed temperature: over the 10 ps in which it was averaged, it drifted by +10.8% at 300 K, +13.2% at 475 K, +10.1% at 650 K, +21.5% at 825 K and +9.1% at 1000 K. So those runs' volumes and enthalpies aren't equilibrium values, which the ± doesn't cover. The expansion and heat capacity partly measure that drift. There are too few colder, steady runs to fit them without it, so neither is known.

Motion with no defects put in: the thermal factor B at 300 K, which is 8π² times an atom's variance along one direction, among those that kept to one site; and the moves from start to end of 20 ps at 825 K; D is an upper limit where under two atoms went 6 Å
element  B (Å²)                  atoms in B  atoms beyond 2 Å  beyond 6 Å  D (cm²/s)
H        1.09 ± 0.03             127         299 of 360        219         1.29e-3 ± 7.83e-5
Ti       0.69 ± 0.03             36          0 of 36           0           not resolved
Y        0.81 ± 0.04             18          0 of 24           0           not resolved
Pb       under four kept a site  1           31 of 36          12          2.15e-5 ± 3.72e-6

Wall time and hardware
Molecular dynamics (heating, fixed temperatures, with vacancies) in the learned potential, 456 atoms, 806146 configurations: 3668 s on one NVIDIA H100 shared with up to 1 other run


